# A search for the whole electrode reaction for S1: Na5SbO

Its self-consistent runs, the preliminary ones and those for corrections included. Energies and band edges depend on the cutoff and k-points, and different programs and functionals share no zero
| Program | Functional | Cutoff (eV) | Cell | Å³/atom | k-points | Energy (eV) | Pressure (GPa) | Largest force (eV/Å) |
| --- | --- | --- | --- | --- | --- | --- | --- | --- |
| VASP | r2scan+rvv10 (spin) | 500 | Na2O1 | 13.767 | 10 | −16.54426 |  | 0.0000 |
| VASP | r2scan+rvv10 | 600 | Na2O1 | 13.576 | 8 | −16.54384 | −0.017 | 0.0000 |
| VASP | r2scan+rvv10 | 600 | Na2O1 | 13.576 | 29 | −16.54560 | 0.182 | 0.0000 |
| VASP | r2scan+rvv10 (spin) | 500 | Na6Sb2 | 29.037 | 8 | −74.83797 |  | 0.0082 |
| VASP | r2scan+rvv10 | 600 | Na6Sb2 | 28.621 | 8 | −74.84771 | −0.001 | 0.0019 |
| VASP | r2scan+rvv10 | 600 | Na6Sb2 | 28.621 | 21 | −74.87872 | 0.055 | 0.0013 |
| VASP | r2scan+rvv10 (spin) | 500 | Na15Li1 | 36.665 | 6 | −53.13489 |  | 0.0160 |
| VASP | r2scan+rvv10 | 600 | Na15Li1 | 36.062 | 6 | −53.17689 | 0.000 | 0.0061 |
| VASP | r2scan+rvv10 | 600 | Na15Li1 | 36.062 | 18 | −53.06638 | 0.036 | 0.0107 |
| VASP | r2scan+rvv10 (spin) | 500 | Li2O1 | 7.961 | 16 | −19.90133 |  | 0.0000 |
| VASP | r2scan+rvv10 | 600 | Li2O1 | 7.968 | 10 | −19.90801 | 0.002 | 0.0000 |
| VASP | r2scan+rvv10 | 600 | Li2O1 | 7.968 | 35 | −19.90823 | 0.003 | 0.0000 |
| VASP | r2scan+rvv10 (spin) | 500 | Li6Sb2 | 19.622 | 8 | −80.78822 |  | 0.0083 |
| VASP | r2scan+rvv10 | 600 | Li6Sb2 | 19.626 | 8 | −80.82006 | −0.002 | 0.0026 |
| VASP | r2scan+rvv10 | 600 | Li6Sb2 | 19.626 | 24 | −80.86801 | −0.195 | 0.0036 |
| VASP | r2scan+rvv10 (spin) | 500 | Na4 | 37.219 | 10 | −13.22443 |  | 0.0000 |
| VASP | r2scan+rvv10 | 600 | Na4 | 37.002 | 14 | −13.13524 | −0.003 | 0.0000 |
| VASP | r2scan+rvv10 | 600 | Na4 | 37.002 | 72 | −13.11468 | 0.024 | 0.0000 |
| VASP | r2scan+rvv10 (spin) | 500 | Na1Li2Sb1 | 19.614 | 8 | −39.47736 |  | 0.0000 |
| VASP | r2scan+rvv10 | 600 | Na1Li2Sb1 | 19.460 | 8 | −39.48640 | −0.007 | 0.0000 |
| VASP | r2scan+rvv10 | 600 | Na1Li2Sb1 | 19.460 | 20 | −39.52759 | −0.135 | 0.0000 |
